# A search under pressure: Na3LiGa2Cu3Ag3I12

DFT here is VASP in r²SCAN+rVV10.

S575 at 5 GPa, as DFT relaxed it:
P1; a 4.133, b 5.980, c 25.103, α 94.4, β 90.1, γ 90.0
Na 0.437 0.636 0.053
Na 0.436 0.578 0.875
Na 0.936 0.103 0.963
Li 0.936 0.062 0.801
Ga 0.436 0.558 0.689
Ga 0.936 0.247 0.650
Cu 0.939 0.934 0.224
Cu 0.930 0.961 0.379
Cu 0.441 0.916 0.290
Ag 0.433 0.999 0.458
Ag 0.937 0.136 0.131
Ag 0.434 0.692 0.535
I 0.933 0.658 0.450
I 0.436 0.134 0.050
I 0.432 0.233 0.369
I 0.438 0.206 0.218
I 0.940 0.654 0.297
I 0.937 0.642 0.140
I 0.936 0.604 0.964
I 0.435 0.237 0.555
I 0.436 0.079 0.878
I 0.435 0.027 0.727
I 0.936 0.550 0.787
I 0.935 0.775 0.614
Na has 6 I at 2.97–3.04 Å; Li has 6 I at 2.77–3.06 Å; Ga has 6 I at 2.89–3.39 Å; Cu has 4 I at 2.58–2.66 Å; Ag has 4 or 6 I at 2.72–3.26 Å.

VASP's OSZICAR for S575 at 5 GPa, and the stress from its OUTCAR, to which the script adds a correction for the finite basis (the Pulay stress):
       N       E                     dE             d eps       ncg     rms          rms(c)
DAV:   1    -0.429667091124E+03   -0.42967E+03   -0.71856E+00  6088   0.240E+01    0.528E+00
DAV:   2    -0.429460682395E+03    0.20641E+00   -0.24112E+00  5800   0.191E+01    0.456E+00
DAV:   3    -0.429451993874E+03    0.86885E-02   -0.58262E-01  6504   0.689E+00    0.380E+00
DAV:   4    -0.429459697137E+03   -0.77033E-02   -0.11358E-01  6840   0.127E+00    0.368E+00
DAV:   5    -0.429468332566E+03   -0.86354E-02   -0.36640E-02  6768   0.253E+00    0.332E+00
DAV:   6    -0.429470616885E+03   -0.22843E-02   -0.51578E-02  7560   0.117E+00    0.269E+00
DAV:   7    -0.429466489280E+03    0.41276E-02   -0.30719E-02  6384   0.269E+00    0.328E+00
DAV:   8    -0.429463439299E+03    0.30500E-02   -0.26471E-02  6624   0.213E+00    0.923E-01
DAV:   9    -0.429463475410E+03   -0.36111E-04   -0.10837E-02  7288   0.479E-01    0.810E-01
DAV:  10    -0.429466057548E+03   -0.25821E-02   -0.37067E-03  6656   0.630E-01    0.148E+00
DAV:  11    -0.429463573751E+03    0.24838E-02   -0.20709E-03  5632   0.731E-01    0.115E+00
DAV:  12    -0.429462189216E+03    0.13845E-02   -0.11753E-02  6464   0.125E+00    0.815E-01
DAV:  13    -0.429462621478E+03   -0.43226E-03   -0.44241E-03  5328   0.208E-01    0.846E-01
DAV:  14    -0.429462716266E+03   -0.94789E-04   -0.44692E-04  6752   0.100E-01    0.102E+00
DAV:  15    -0.429462686787E+03    0.29479E-04   -0.63737E-05  5240   0.453E-02    0.103E+00
DAV:  16    -0.429462704685E+03   -0.17898E-04   -0.71434E-06  3408   0.235E-02    0.104E+00
DAV:  17    -0.429462458386E+03    0.24630E-03   -0.90386E-04  6016   0.396E-01    0.108E+00
DAV:  18    -0.429462603471E+03   -0.14509E-03   -0.99646E-04  6408   0.171E-01    0.119E+00
DAV:  19    -0.429462589162E+03    0.14309E-04   -0.36184E-05  4544   0.414E-02    0.121E+00
DAV:  20    -0.429462645494E+03   -0.56332E-04   -0.50842E-05  5392   0.899E-02    0.128E+00
DAV:  21    -0.429462895559E+03   -0.25006E-03   -0.62076E-04  6464   0.277E-01    0.131E+00
DAV:  22    -0.429463091426E+03   -0.19587E-03   -0.72334E-04  7080   0.225E-01    0.110E+00
DAV:  23    -0.429462659919E+03    0.43151E-03   -0.24316E-04  6032   0.153E-01    0.722E-01
DAV:  24    -0.429462542047E+03    0.11787E-03   -0.13103E-04  6352   0.529E-02    0.516E-01
DAV:  25    -0.429462423809E+03    0.11824E-03   -0.69746E-05  5552   0.633E-02    0.374E-01
DAV:  26    -0.429462201554E+03    0.22225E-03   -0.24590E-04  6464   0.188E-01    0.282E-01
DAV:  27    -0.429462104578E+03    0.96977E-04   -0.23369E-04  6592   0.888E-02    0.356E-01
DAV:  28    -0.429462077246E+03    0.27332E-04   -0.33024E-05  4888   0.744E-02    0.317E-01
DAV:  29    -0.429462061858E+03    0.15388E-04   -0.39659E-05  3760   0.489E-02    0.277E-01
DAV:  30    -0.429462062033E+03   -0.17478E-06   -0.32340E-05  3752   0.344E-02
   1 F= -.42946206E+03 E0= -.42946206E+03  d E =-.458222E-81
  in kB      42.75860    48.28606    49.08555    -0.00059     0.35899    -0.05986
  external pressure =       46.71 kB  Pullay stress =        0.00 kB

S348 at 5 GPa, as DFT relaxed it:
Pm; a 5.980, b 4.140, c 25.163, α 90.0, β 93.2, γ 90.0
Na 1a 0.250 0.000 0.967
Na 1a 0.301 0.000 0.138
Na 1b 0.774 0.500 0.041
Li 1b 0.816 0.500 0.207
Ga 1a 0.312 0.000 0.318
Ga 1b 0.617 0.500 0.361
Cu 1b 0.452 0.500 0.796
Cu 1a 0.916 0.000 0.710
Cu 1a 0.962 0.000 0.870
Ag 1b 0.646 0.500 0.543
Ag 1a 0.119 0.000 0.471
Ag 1a 0.184 0.000 0.630
I 1b 0.143 0.500 0.551
I 1a 0.739 0.000 0.955
I 1a 0.657 0.000 0.627
I 1a 0.689 0.000 0.792
I 1b 0.175 0.500 0.716
I 1b 0.216 0.500 0.876
I 1b 0.276 0.500 0.051
I 1a 0.616 0.000 0.459
I 1a 0.798 0.000 0.130
I 1a 0.841 0.000 0.281
I 1b 0.324 0.500 0.224
I 1b 0.094 0.500 0.392
Na has 6 I at 2.95–3.08 Å; Li has 6 I at 2.78–3.04 Å; Ga has 6 I at 2.91–3.35 Å; Cu has 4 I at 2.49–2.58 Å; Ag has 6 I at 2.83–3.15 Å.

VASP's OSZICAR for S348 at 5 GPa, and the stress from its OUTCAR, to which the script adds a correction for the finite basis (the Pulay stress):
       N       E                     dE             d eps       ncg     rms          rms(c)
DAV:   1    -0.429749592037E+03   -0.42975E+03   -0.79545E+00  5048   0.193E+01    0.628E+00
DAV:   2    -0.429508118245E+03    0.24147E+00   -0.25253E+00  4768   0.205E+01    0.473E+00
DAV:   3    -0.429508758653E+03   -0.64041E-03   -0.59851E-01  5624   0.637E+00    0.318E+00
DAV:   4    -0.429520693829E+03   -0.11935E-01   -0.14444E-01  6032   0.204E+00    0.286E+00
DAV:   5    -0.429522223025E+03   -0.15292E-02   -0.23259E-02  6016   0.137E+00    0.254E+00
DAV:   6    -0.429526720990E+03   -0.44980E-02   -0.44517E-02  6272   0.162E+00    0.242E+00
DAV:   7    -0.429526562761E+03    0.15823E-03   -0.11108E-02  5232   0.124E+00    0.327E+00
DAV:   8    -0.429526101158E+03    0.46160E-03   -0.16122E-02  6184   0.931E-01    0.206E+00
DAV:   9    -0.429526417357E+03   -0.31620E-03   -0.29053E-03  5408   0.174E-01    0.219E+00
DAV:  10    -0.429526536946E+03   -0.11959E-03   -0.56630E-04  5648   0.747E-02    0.251E+00
DAV:  11    -0.429526541317E+03   -0.43705E-05   -0.13420E-04  4608   0.440E-02    0.245E+00
DAV:  12    -0.429526328488E+03    0.21283E-03   -0.10881E-04  5064   0.810E-02    0.185E+00
DAV:  13    -0.429525974453E+03    0.35404E-03   -0.49915E-04  5288   0.194E-01    0.654E-01
DAV:  14    -0.429526190284E+03   -0.21583E-03   -0.13905E-04  5016   0.621E-02    0.113E+00
DAV:  15    -0.429526054820E+03    0.13546E-03   -0.18690E-04  5272   0.130E-01    0.651E-01
DAV:  16    -0.429525896259E+03    0.15856E-03   -0.15770E-04  5408   0.144E-01    0.596E-01
DAV:  17    -0.429525785710E+03    0.11055E-03   -0.16338E-04  4984   0.104E-01    0.625E-01
DAV:  18    -0.429525801721E+03   -0.16011E-04   -0.51661E-05  4136   0.412E-02    0.728E-01
DAV:  19    -0.429525760046E+03    0.41675E-04   -0.68925E-06  2520   0.210E-02    0.683E-01
DAV:  20    -0.429525617131E+03    0.14291E-03   -0.16547E-04  4624   0.142E-01    0.671E-01
DAV:  21    -0.429525552084E+03    0.65047E-04   -0.63627E-05  3904   0.339E-02    0.559E-01
DAV:  22    -0.429525517336E+03    0.34749E-04   -0.46885E-06  2248   0.234E-02    0.503E-01
DAV:  23    -0.429525421804E+03    0.95532E-04   -0.98125E-05  4696   0.994E-02    0.361E-01
DAV:  24    -0.429525358487E+03    0.63317E-04   -0.78610E-05  4552   0.588E-02    0.195E-01
DAV:  25    -0.429525328274E+03    0.30214E-04   -0.13990E-05  2800   0.336E-02    0.113E-01
DAV:  26    -0.429525305699E+03    0.22575E-04   -0.12929E-05  2680   0.269E-02    0.353E-02
DAV:  27    -0.429525297350E+03    0.83481E-05   -0.83854E-06  2272   0.142E-02    0.877E-03
DAV:  28    -0.429525293493E+03    0.38578E-05   -0.26601E-06  2016   0.100E-02
   1 F= -.42952529E+03 E0= -.42952529E+03  d E =-.303874E-15
  in kB      47.67216    47.62176    48.10940     0.00000     0.00000    -0.03247
  external pressure =       47.80 kB  Pullay stress =        0.00 kB

S1385 at 5 GPa, as DFT relaxed it:
Pm; a 5.942, b 4.174, c 24.904, α 90.0, β 93.1, γ 90.0
Na 1a 0.182 0.000 0.536
Na 1b 0.656 0.500 0.447
Na 1a 0.339 0.000 0.035
Li 1b 0.811 0.500 0.933
Ga 1b 0.658 0.500 0.252
Ga 1a 0.346 0.000 0.221
Cu 1a 0.530 0.000 0.772
Cu 1a 0.496 0.000 0.631
Cu 1b 0.551 0.500 0.701
Ag 1a 0.317 0.000 0.866
Ag 1b 0.853 0.500 0.096
Ag 1a 0.162 0.000 0.372
I 1a 0.689 0.000 0.538
I 1b 0.318 0.500 0.946
I 1b 0.224 0.500 0.624
I 1b 0.264 0.500 0.777
I 1a 0.824 0.000 0.700
I 1a 0.814 0.000 0.858
I 1a 0.835 0.000 0.015
I 1b 0.158 0.500 0.453
I 1b 0.359 0.500 0.120
I 1b 0.125 0.500 0.292
I 1a 0.877 0.000 0.179
I 1a 0.649 0.000 0.356
Na has 6 I at 2.94–3.08 Å; Li has 6 I at 2.81–3.01 Å; Ga has 6 I at 2.89–3.38 Å; Cu has 4 I at 2.52–2.65 Å; Ag has 6 I at 2.88–3.05 Å.

VASP's OSZICAR for S1385 at 5 GPa, and the stress from its OUTCAR, to which the script adds a correction for the finite basis (the Pulay stress):
       N       E                     dE             d eps       ncg     rms          rms(c)
DAV:   1    -0.429646081081E+03   -0.42965E+03   -0.81979E+00  5464   0.209E+01    0.645E+00
DAV:   2    -0.429364944686E+03    0.28114E+00   -0.27366E+00  4728   0.225E+01    0.480E+00
DAV:   3    -0.429353803884E+03    0.11141E-01   -0.65096E-01  5200   0.758E+00    0.332E+00
DAV:   4    -0.429368687502E+03   -0.14884E-01   -0.18271E-01  5968   0.232E+00    0.300E+00
DAV:   5    -0.429368579979E+03    0.10752E-03   -0.29121E-02  5440   0.218E+00    0.256E+00
DAV:   6    -0.429372499107E+03   -0.39191E-02   -0.48955E-02  6432   0.148E+00    0.260E+00
DAV:   7    -0.429372549324E+03   -0.50218E-04   -0.87834E-03  5520   0.390E-01    0.326E+00
DAV:   8    -0.429374575087E+03   -0.20258E-02   -0.10839E-02  6056   0.727E-01    0.147E+00
DAV:   9    -0.429372190473E+03    0.23846E-02   -0.41695E-03  5128   0.675E-01    0.620E-01
DAV:  10    -0.429372012080E+03    0.17839E-03   -0.19988E-03  5640   0.242E-01    0.606E-01
DAV:  11    -0.429371956114E+03    0.55966E-04   -0.28662E-04  5480   0.932E-02    0.562E-01
DAV:  12    -0.429371703907E+03    0.25221E-03   -0.20187E-04  4984   0.160E-01    0.254E-01
DAV:  13    -0.429371608424E+03    0.95483E-04   -0.27049E-04  5648   0.112E-01    0.805E-02
DAV:  14    -0.429371605206E+03    0.32179E-05   -0.62358E-05  4064   0.774E-02
   1 F= -.42937161E+03 E0= -.42937161E+03  d E =-.200477E-31
  in kB      47.53084    41.25016    46.90903     0.00000     0.00000     0.02979
  external pressure =       45.23 kB  Pullay stress =        0.00 kB

GaCuI4 at 5 GPa, as DFT relaxed it:
I-4; a 5.646, b 5.646, c 11.093, α 90.0, β 90.0, γ 90.0
Ga 2d 0.500 0.000 0.250
Cu 2a 0.000 0.000 0.000
I 8g 0.748 0.721 0.123
Ga has 4 I at 2.54 Å; Cu has 4 I at 2.52 Å.

VASP's OSZICAR for GaCuI4 at 5 GPa, and the stress from its OUTCAR, to which the script adds a correction for the finite basis (the Pulay stress):
       N       E                     dE             d eps       ncg     rms          rms(c)
DAV:   1    -0.121223001834E+03   -0.12122E+03   -0.18695E+00  4600   0.118E+01    0.413E+00
DAV:   2    -0.121193317845E+03    0.29684E-01   -0.78698E-01  5600   0.199E+01    0.320E+00
DAV:   3    -0.121167538839E+03    0.25779E-01   -0.19582E-01  4872   0.772E+00    0.213E+00
DAV:   4    -0.121171014301E+03   -0.34755E-02   -0.31958E-02  6480   0.100E+00    0.175E+00
DAV:   5    -0.121170472239E+03    0.54206E-03   -0.98681E-03  5464   0.177E+00    0.887E-01
DAV:   6    -0.121169971293E+03    0.50095E-03   -0.22741E-03  4088   0.903E-01    0.121E-01
DAV:   7    -0.121170052866E+03   -0.81573E-04   -0.32378E-04  4576   0.276E-01    0.149E-01
DAV:   8    -0.121169993236E+03    0.59629E-04   -0.32394E-05  4456   0.316E-02    0.316E-02
DAV:   9    -0.121170046650E+03   -0.53414E-04   -0.41871E-06  3344   0.373E-02    0.123E-01
DAV:  10    -0.121170033804E+03    0.12847E-04   -0.18198E-06  2968   0.863E-03    0.851E-02
DAV:  11    -0.121170014634E+03    0.19169E-04   -0.78680E-07  2792   0.178E-02    0.319E-02
DAV:  12    -0.121170010629E+03    0.40057E-05   -0.16989E-07  2760   0.314E-03    0.190E-02
DAV:  13    -0.121170005503E+03    0.51254E-05   -0.38061E-08  2552   0.166E-03    0.332E-03
DAV:  14    -0.121170005102E+03    0.40148E-06   -0.15291E-08  2376   0.144E-03
   1 F= -.12117001E+03 E0= -.12117001E+03  d E =-.111906E-10
  in kB      48.02988    48.02988    48.02866     0.00002     0.00000    -0.00000
  external pressure =       48.03 kB  Pullay stress =        0.00 kB

CuI at 5 GPa, as DFT relaxed it:
P63mc; a 3.964, b 3.964, c 13.530, α 90.0, β 90.0, γ 120.0
Cu 2a 0.000 0.000 0.672
Cu 2b 0.667 0.333 0.577
I 2a 0.000 0.000 0.984
I 2b 0.667 0.333 0.766
Cu has 4 I at 2.55–2.62 Å.

VASP's OSZICAR for CuI at 5 GPa, and the stress from its OUTCAR, to which the script adds a correction for the finite basis (the Pulay stress):
       N       E                     dE             d eps       ncg     rms          rms(c)
DAV:   1    -0.140903171590E+03   -0.14090E+03   -0.32305E+00  2540   0.178E+01    0.592E+00
DAV:   2    -0.140723563574E+03    0.17961E+00   -0.30715E+00  2192   0.297E+01    0.414E+00
DAV:   3    -0.140637204692E+03    0.86359E-01   -0.46082E-01  2184   0.105E+01    0.128E+00
DAV:   4    -0.140640214534E+03   -0.30098E-02   -0.33132E-02  2828   0.166E+00    0.319E-01
DAV:   5    -0.140639660474E+03    0.55406E-03   -0.48186E-03  2344   0.112E+00    0.144E-01
DAV:   6    -0.140639684524E+03   -0.24050E-04   -0.51223E-04  2396   0.386E-01    0.114E-01
DAV:   7    -0.140639688802E+03   -0.42781E-05   -0.59858E-05  2192   0.904E-02    0.866E-02
DAV:   8    -0.140639682350E+03    0.64519E-05   -0.27324E-05  2592   0.901E-02    0.197E-02
DAV:   9    -0.140639682275E+03    0.74472E-07   -0.97604E-06  1572   0.678E-02
   1 F= -.14063968E+03 E0= -.14063968E+03  d E =-.530513E-11
  in kB      47.05635    47.05635    48.13826     0.00000    -0.00000     0.00000
  external pressure =       47.42 kB  Pullay stress =        0.00 kB

GaCu3 at 5 GPa, as DFT relaxed it:
Pmmn (origin choice 1); a 4.131, b 5.042, c 4.467, α 90.0, β 90.0, γ 90.0
Ga 2b 0.500 0.000 0.167
Cu 2a 0.500 0.500 0.164
Cu 4e 0.500 0.749 0.663
Ga has 12 neighbours at 2.52–2.58 Å; Cu has 12 neighbours at 2.51–2.58 Å.

VASP's OSZICAR for GaCu3 at 5 GPa, and the stress from its OUTCAR, to which the script adds a correction for the finite basis (the Pulay stress):
       N       E                     dE             d eps       ncg     rms          rms(c)
DAV:   1    -0.867298013549E+02   -0.86730E+02   -0.48618E+00 16088   0.322E+01    0.104E+01
DAV:   2    -0.863838708163E+02    0.34593E+00   -0.49389E+00 13720   0.517E+01    0.704E+00
DAV:   3    -0.861148154527E+02    0.26906E+00   -0.12799E+00 13704   0.330E+01    0.267E+00
DAV:   4    -0.860969081457E+02    0.17907E-01   -0.21119E-01 17184   0.103E+01    0.225E+00
DAV:   5    -0.861095730384E+02   -0.12665E-01   -0.11683E-01 17828   0.261E+00    0.296E+00
DAV:   6    -0.861078571398E+02    0.17159E-02   -0.14669E-02 17864   0.103E+00    0.438E+00
DAV:   7    -0.861099567473E+02   -0.20996E-02   -0.13767E-02 18240   0.186E+00    0.175E+00
DAV:   8    -0.861100341766E+02   -0.77429E-04   -0.24173E-03 15364   0.354E-01    0.155E+00
DAV:   9    -0.861094449819E+02    0.58919E-03   -0.60821E-04 14676   0.661E-01    0.613E-01
DAV:  10    -0.861095286703E+02   -0.83688E-04   -0.15706E-04 15844   0.245E-01    0.777E-01
DAV:  11    -0.861092961614E+02    0.23251E-03   -0.55375E-05 13932   0.770E-02    0.210E-01
DAV:  12    -0.861093416396E+02   -0.45478E-04   -0.10857E-05 12880   0.739E-02    0.345E-01
DAV:  13    -0.861092352593E+02    0.10638E-03   -0.19441E-05 13344   0.638E-02    0.401E-02
DAV:  14    -0.861092343596E+02    0.89967E-06   -0.37340E-06 10220   0.274E-02
   1 F= -.86109234E+02 E0= -.86101068E+02  d E =-.163320E-01
  in kB      33.69064    39.75811    21.91551     0.00000     0.00000     0.00000
  external pressure =       31.79 kB  Pullay stress =        0.00 kB

LiI at 5 GPa, as DFT relaxed it:
P63/mmc; a 4.001, b 4.001, c 6.565, α 90.0, β 90.0, γ 120.0
Li 2a 0.000 0.000 0.000
I 2c 0.333 0.667 0.250
Li has 6 I at 2.83 Å.

VASP's OSZICAR for LiI at 5 GPa, and the stress from its OUTCAR, to which the script adds a correction for the finite basis (the Pulay stress):
       N       E                     dE             d eps       ncg     rms          rms(c)
DAV:   1    -0.620678687991E+02   -0.62068E+02   -0.63901E-01  1312   0.526E+00    0.216E+00
DAV:   2    -0.620740600738E+02   -0.61913E-02   -0.17859E-02  1496   0.939E-01    0.135E+00
DAV:   3    -0.620789025987E+02   -0.48425E-02   -0.83969E-03  1296   0.106E+00    0.195E-01
DAV:   4    -0.620792232360E+02   -0.32064E-03   -0.22514E-04  1656   0.137E-01    0.984E-02
DAV:   5    -0.620793997830E+02   -0.17655E-03   -0.71296E-05  1368   0.805E-02    0.183E-02
DAV:   6    -0.620794083762E+02   -0.85932E-05   -0.17889E-06  1488   0.802E-03    0.107E-02
DAV:   7    -0.620794045605E+02    0.38157E-05   -0.99421E-07  1112   0.643E-03    0.304E-03
DAV:   8    -0.620794013098E+02    0.32506E-05   -0.17489E-07   776   0.261E-03    0.691E-04
DAV:   9    -0.620794020922E+02   -0.78235E-06   -0.18392E-08   712   0.137E-03
   1 F= -.62079402E+02 E0= -.62079402E+02  d E =-.530360E-31
  in kB      49.01483    49.01483    49.28388    -0.00000     0.00000     0.00000
  external pressure =       49.10 kB  Pullay stress =        0.00 kB

NaI at 5 GPa, as DFT relaxed it:
Fm-3m; a 6.031, b 6.031, c 6.031, α 90.0, β 90.0, γ 90.0
Na 4b 0.500 0.000 0.000
I 4a 0.000 0.000 0.000
Na has 6 I at 3.02 Å.

VASP's OSZICAR for NaI at 5 GPa, and the stress from its OUTCAR, to which the script adds a correction for the finite basis (the Pulay stress):
       N       E                     dE             d eps       ncg     rms          rms(c)
DAV:   1    -0.304534944335E+02   -0.30453E+02   -0.47973E-01   872   0.442E+00    0.163E+00
DAV:   2    -0.304476966085E+02    0.57978E-02   -0.31488E-02  1004   0.174E+00    0.115E+00
DAV:   3    -0.304464097054E+02    0.12869E-02   -0.67560E-03  1064   0.844E-01    0.141E-01
DAV:   4    -0.304462080332E+02    0.20167E-03   -0.61036E-04  1060   0.249E-01    0.526E-02
DAV:   5    -0.304460682570E+02    0.13978E-03   -0.44428E-05   960   0.458E-02    0.190E-02
DAV:   6    -0.304460161341E+02    0.52123E-04   -0.34332E-06   988   0.146E-02    0.747E-03
DAV:   7    -0.304460097717E+02    0.63624E-05   -0.17639E-07   612   0.338E-03    0.303E-03
DAV:   8    -0.304460097244E+02    0.47380E-07   -0.29362E-08   564   0.117E-03
   1 F= -.30446010E+02 E0= -.30446010E+02  d E =-.162069E-33
  in kB      49.91105    49.91105    49.91105    -0.00000     0.00000    -0.00000
  external pressure =       49.91 kB  Pullay stress =        0.00 kB

Ag at 5 GPa, as DFT relaxed it:
Fm-3m; a 4.024, b 4.024, c 4.024, α 90.0, β 90.0, γ 90.0
Ag 4a 0.000 0.000 0.000
Ag has 12 neighbours at 2.85 Å.

VASP's OSZICAR for Ag at 5 GPa, and the stress from its OUTCAR, to which the script adds a correction for the finite basis (the Pulay stress):
       N       E                     dE             d eps       ncg     rms          rms(c)
DAV:   1    -0.187679940496E+02   -0.18768E+02   -0.31390E-01  8312   0.799E+00    0.952E-01
DAV:   2    -0.187543643812E+02    0.13630E-01   -0.16045E-02  7872   0.275E+00    0.451E-01
DAV:   3    -0.187540687691E+02    0.29561E-03   -0.11395E-03  6632   0.326E-01    0.220E-01
DAV:   4    -0.187536036404E+02    0.46513E-03   -0.42282E-04  7120   0.274E-01    0.170E-02
DAV:   5    -0.187536141309E+02   -0.10491E-04   -0.11463E-05  6960   0.257E-02    0.828E-03
DAV:   6    -0.187536152582E+02   -0.11273E-05   -0.60364E-07  6752   0.719E-03    0.206E-03
DAV:   7    -0.187536151468E+02    0.11141E-06   -0.14173E-07  5208   0.357E-03
   1 F= -.18753615E+02 E0= -.18753091E+02  d E =-.104733E-02
  in kB      40.14186    40.14186    40.14186     0.00000     0.00000    -0.00000
  external pressure =       40.14 kB  Pullay stress =        0.00 kB
